# Thermal conductivity of the lattice: NaCr3Cl8O, polymorph S83

The nominal charges in NaCr3Cl8O are Na +1, Cr +3, Cl -1 and O -2.

Thermal conductivity of the lattice of polymorph S83, from three-phonon and isotope scattering in the learned potential (phono3py, relaxation times, with the terms between branches)
| T (K) | Mean over directions (W/(m K)) | Share from coherence between branches |
| --- | --- | --- |
| 100 | 5.00 | 3% |
| 200 | 2.55 | 10% |
| 300 | 1.83 | 17% |
| 600 | 1.14 | 34% |
| 900 | 0.911 | 44% |

At 300 K, in W/(m K)
| Mean | Error bar | Along a | Along b | Along c | Mean with 30 nm grains |
| --- | --- | --- | --- | --- | --- |
| 1.8 | ±0.4 | 2.94 | 0.825 | 1.86 | 1.31 |

Sources of the error bar of S83, added in quadrature
| Source | Arithmetic | Change (W/(m K)) |
| --- | --- | --- |
| Mesh, carried on to an endless one | (1.833 − 1.673)/(∛(216/84) − 1) | 0.432 |
| Range of the constants | 1.630 − 1.673 | −0.043 |

Diffusivity κ/C and effusivity √(κC) of S83, from the mean conductivity and the harmonic heat capacity
| T (K) | κ (W/(m K)) | C (MJ/(m³ K)) | Diffusivity (mm²/s) | Effusivity (W √s/(m² K)) |
| --- | --- | --- | --- | --- |
| 100 | 5.00 | 0.988 | 5.06 | 2220 |
| 300 | 1.83 | 1.78 | 1.03 | 1810 |
| 600 | 1.14 | 1.95 | 0.586 | 1490 |

The modes of S83 at 300 K, with medians weighted by the heat carried as particles
| Median frequency (THz) | Speed (km/s) | Lifetime (ps) | Mean free path (nm) |
| --- | --- | --- | --- |
| 1.5 | 2.26 | 5.3 | 13 |

Anharmonicity of S83
| T (K) | Width ÷ frequency, capped at 100%, mean by heat capacity | Heat capacity in overdamped modes | Anharmonic share of the rms force |
| --- | --- | --- | --- |
| 100 | 0.8% | 0.0% | 18% |
| 300 | 2.2% | 0.0% | 23% |
| 600 | 4.4% | 0.0% | 33% |

Limits and warnings
The bar is the mean's alone, and covers the mesh and the range of the third-order constants, but those constants weren't tested against DFT for S83. It doesn't cover the harmonic supercell's size, four-phonon scattering, the shift of frequencies with temperature or defects, which may matter more.
With the force constants interpolated between the supercell's own wave vectors, S83 has imaginary modes down to 0.08i THz, which are left out of any sum that meets them. At q = (0, 1/8, 0) in the conventional cell's reciprocal axes, interpolation gives 0.08i THz, and a supercell that holds that wave vector gives 0.21 THz. So that mode is an artefact of the interpolation.
The potential has no spins, so magnetic order, its heat capacity and its coupling to the lattice are left out.
For Na in S83 43% of the rms force isn't harmonic at 300 K, so that element's motion is rough from there.
No separate long-range electric term is added to the phonons, so the splitting of longitudinal from transverse optical modes is missing at Γ and rough near it.
The values are for a perfect crystal, and assume that the phase survives at each temperature.

Wall time and hardware
The test of anharmonicity, the third-order constants and phono3py's three runs, in the learned potential, for S83 (26 atoms in the cell): 618 s on one H100 and 20 CPU cores, both shared with up to five other calculations.


The mesh misses the longest sound waves, which its part of the bar doesn't cover. In other structures that left the conductivity
  too low as a rule, most of all when cold.

By direction the mesh's error is larger. At 300 K, the run with sampled wave vectors gives 3.08 ± 0.11, 1.04 ± 0.06 and 2.57 ±
  0.12 W/(m K) along a, b and c of S83, against 2.94, 0.825 and 1.86.